# A search for the first reaction for F1-1: K2Ca2Ge3F18

Its self-consistent runs, the preliminary ones and those for corrections included. Energies and band edges depend on the cutoff and k-points, and different programs and functionals share no zero
| Program | Functional | Cutoff (eV) | Cell | Å³/atom | k-points | Energy (eV) | Pressure (GPa) | Largest force (eV/Å) |
| --- | --- | --- | --- | --- | --- | --- | --- | --- |
| VASP | r2scan+rvv10 (spin) | 500 | Ca1F6Ge1 | 13.878 | 10 | −68.59895 |  | 0.1273 |
| VASP | r2scan+rvv10 | 600 | Ca1F6Ge1 | 13.299 | 6 | −68.59001 | 0.044 | 0.0072 |
| VASP | r2scan+rvv10 | 600 | Ca1F6Ge1 | 13.299 | 40 | −68.59061 | 0.061 | 0.0076 |
| VASP | r2scan+rvv10 (spin) | 500 | K2Ge1F6 | 13.944 | 12 | −73.98475 |  | 0.0758 |
| VASP | r2scan+rvv10 | 600 | K2Ge1F6 | 13.527 | 10 | −73.98352 | 0.031 | 0.0062 |
| VASP | r2scan+rvv10 | 600 | K2Ge1F6 | 13.527 | 27 | −73.98304 | 0.063 | 0.0064 |
| VASP | r2scan+rvv10 (spin) | 500 | O4F2 | 14.758 | 31 | −28.83843 |  | 0.2296 |
| VASP | r2scan+rvv10 | 600 | O4F2 | 12.357 | 26 | −28.93046 | −0.022 | 0.0283 |
| VASP | r2scan+rvv10 | 600 | O4F2 | 12.372 | 31 | −28.93085 | −0.006 | 0.0211 |
| VASP | r2scan+rvv10 | 600 | O4F2 | 12.372 | 158 | −28.93089 | −0.058 | 0.0204 |
| VASP | r2scan+rvv10 (spin) | 500 | K1O8 | 16.214 | 14 | −56.40545 |  | 1.4289 |
| VASP | r2scan+rvv10 (spin) | 600 | K1O8 | 16.813 | 14 | −57.15209 | −0.010 | 0.0590 |
| VASP | r2scan+rvv10 (spin) | 600 | K1O8 | 16.773 | 13 | −57.15294 | 0.043 | 0.0321 |
| VASP | r2scan+rvv10 (spin) | 600 | K1O8 | 16.721 | 21 | −57.15445 | 0.029 | 0.0188 |
| VASP | r2scan+rvv10 | 500 | K1O8 | 16.721 | 21 | −55.53627 |  | 1.4091 |
| VASP | r2scan+rvv10 (spin) | 500 | K1O8 | 16.721 | 21 | −57.14276 |  | 0.1123 |
| VASP | r2scan+rvv10 (spin) | 500 | K1O8 | 16.721 | 21 | −57.14275 |  | 0.1139 |
| VASP | r2scan+rvv10 (spin) | 500 | K2O16 | 16.721 | 14 | −114.22531 |  | 1.6505 |
| VASP | r2scan+rvv10 (spin) | 500 | K1O8 | 16.721 | 24 | −57.14175 |  | 0.1280 |
| VASP | r2scan+rvv10 (spin) | 500 | K1O8 | 16.721 | 31 | −57.23957 |  | 1.1666 |
| VASP | r2scan+rvv10 (spin) | 500 | K1O8 | 16.721 | 21 | −57.14278 |  | 0.1139 |
| VASP | r2scan+rvv10 (spin) | 500 | K2O16 | 16.721 | 14 | −114.24621 |  | 1.5414 |
| VASP | r2scan+rvv10 (spin) | 500 | K2O16 | 16.721 | 16 | −114.23741 |  | 1.5080 |
| VASP | r2scan+rvv10 (spin) | 600 | K2O16 | 15.567 | 12 | −114.91616 | −0.022 | 0.0350 |
| VASP | r2scan+rvv10 (spin) | 600 | K2O16 | 15.512 | 9 | −114.91586 | 0.029 | 0.0154 |
| VASP | r2scan+rvv10 (spin) | 600 | K2O16 | 16.981 | 12 | −114.77472 | 0.038 | 0.0331 |
| VASP | r2scan+rvv10 (spin) | 600 | K2O16 | 16.980 | 8 | −114.77441 | −0.022 | 0.0181 |
| VASP | r2scan+rvv10 (spin) | 600 | K2O16 | 15.512 | 24 | −114.91603 | −0.016 | 0.0156 |
| VASP | r2scan+rvv10 (spin) | 500 | K1O8 | 16.214 | 33 | −56.40469 |  | 1.4296 |
| VASP | r2scan+rvv10 (spin) | 500 | K1O8 | 16.214 | 33 | −56.40466 |  | 1.4292 |
| VASP | r2scan+rvv10 (spin) | 500 | K1O8 | 16.214 | 33 | −56.40468 |  | 1.4298 |
| VASP | r2scan+rvv10 (spin) | 500 | K1O8 | 16.214 | 33 | −56.24830 |  | 1.0649 |
| VASP | r2scan+rvv10 (spin) | 500 | K1O8 | 15.512 | 35 | −57.16312 |  | 1.3296 |
| VASP | r2scan+rvv10 (spin) | 500 | K1O8 | 15.512 | 35 | −57.23565 |  | 0.9350 |
| VASP | r2scan+rvv10 (spin) | 500 | K1O8 | 15.512 | 35 | −57.45515 |  | 0.0924 |
| VASP | r2scan+rvv10 (spin) | 500 | K1O8 | 15.512 | 35 | −57.23568 |  | 1.5645 |
| VASP | r2scan+rvv10 (spin) | 500 | K1O8 | 15.512 | 35 | −56.91727 |  | 0.5342 |
| VASP | r2scan+rvv10 (spin) | 500 | K2O16 | 15.512 | 20 | −114.88438 |  | 0.1066 |
| VASP | r2scan+rvv10 (spin) | 500 | K1O8 | 15.512 | 40 | −57.15870 |  | 1.3343 |
| VASP | r2scan+rvv10 (spin) | 500 | K2O16 | 15.512 | 21 | −114.90300 |  | 0.1504 |
| VASP | r2scan+rvv10 (spin) | 500 | K1O8 | 15.512 | 39 | −57.16380 |  | 1.3352 |
| VASP | r2scan+rvv10 (spin) | 600 | K1O8 | 15.432 | 22 | −57.35394 | −0.000 | 0.0300 |
| VASP | r2scan+rvv10 (spin) | 600 | K1O8 | 15.432 | 44 | −57.35394 | −0.085 | 0.0295 |
| VASP | r2scan+rvv10 (spin) | 500 | K4Ge4F20 | 14.390 | 6 | −223.57359 |  | 0.2119 |
| VASP | r2scan+rvv10 | 600 | K4Ge4F20 | 13.535 | 6 | −223.64377 | 0.055 | 0.0260 |
| VASP | r2scan+rvv10 | 600 | K4Ge4F20 | 13.535 | 18 | −223.64448 | 0.035 | 0.0541 |
| VASP | r2scan+rvv10 (spin) | 500 | Ca2Ge4F20 | 14.318 | 8 | −212.52219 |  | 0.3079 |
| VASP | r2scan+rvv10 | 600 | Ca2Ge4F20 | 13.690 | 7 | −212.83224 | −0.016 | 0.0373 |
| VASP | r2scan+rvv10 | 600 | Ca2Ge4F20 | 13.690 | 31 | −212.82912 | −0.020 | 0.0384 |
| VASP | r2scan+rvv10 (spin) | 500 | K4Ge2F12 | 14.406 | 8 | −147.86744 |  | 0.0738 |
| VASP | r2scan+rvv10 | 600 | K4Ge2F12 | 13.961 | 6 | −147.85639 | −0.001 | 0.0059 |
| VASP | r2scan+rvv10 | 600 | K4Ge2F12 | 13.961 | 18 | −147.85622 | −0.029 | 0.0060 |
